# The study of a defect in HSE06 for S2: KLuBr4

Its self-consistent runs, the preliminary ones and those for corrections included. Energies and band edges depend on the cutoff and k-points, and different programs and functionals share no zero. A gap that is reported also takes in k-points off these meshes
| Program | Functional | Cutoff (eV) | Cell | Å³/atom | k-points | Energy (eV) | Band edges on its mesh (eV) | Pressure (GPa) | Largest force (eV/Å) |
| --- | --- | --- | --- | --- | --- | --- | --- | --- | --- |
| Our DFT code | r2scan+rvv10 | 500 | K4Lu4Br16 | 33.691 | 6 | −109843.32368 | 2.3522 7.0480 | −0.185 | 0.0515 |
| Our DFT code | r2scan+rvv10 | 500 | K4Lu4Br16 | 33.539 | 6 | −109843.32695 | 2.3945 7.0970 | 0.005 | 0.0060 |
| Our DFT code | r2scan+rvv10 | 500 | K4Lu4Br16 | 33.539 | 21 | −109843.32723 | 2.3945 7.0886 | 0.005 | 0.0061 |
| Our DFT code | r2scan (the frozen core as stored) | 500 | K4Lu4Br16 | 33.539 | 6 | −109880.01508 | 2.4020 7.1315 | 0.658 | 0.0171 |
| Our DFT code | r2scan (the frozen core as stored) | 500 | K4Lu4Br16 | 33.539 | 21 | −109880.01533 | 2.4020 7.1241 | 0.658 | 0.0171 |
| Our DFT code | r2scan (the frozen core as stored) | 500 | K4Lu4Br16 | 33.539 | 21 | −109880.01533 | 2.4020 7.1241 |  |  |
| Our DFT code | hse06 (the frozen core as stored) | 500 | K4Lu4Br16 | 33.539 | 4 | −109690.79692 | 1.9533 7.4800 |  |  |
| Our DFT code | r2scan (the frozen core as stored) | 500 | K4Lu4Br16 | 33.539 | 12 | −109880.01532 | 2.4020 7.1237 | 0.658 | 0.0171 |
| VASP | r2scan | 330 | K4Lu4Br16 | 33.539 | 12 | −437.77863 |  | 0.811 | 0.0278 |
| VASP | r2scan+rvv10 | 330 | K4Lu4Br16 | 33.539 | 12 | −430.15489 |  | 0.212 | 0.0405 |
| Our DFT code | r2scan | 500 | K4Lu4Br16 | 33.539 | 6 | −109880.01983 | 2.4073 7.1351 | 0.676 | 0.0160 |
| Our DFT code | r2scan | 500 | K4Lu4Br16 | 33.539 | 21 | −109880.02009 | 2.4073 7.1277 | 0.676 | 0.0160 |
| Our DFT code | r2scan | 500 | K4Lu4Br16 | 33.539 | 6 | −109880.01983 | 2.4073 7.1351 |  |  |
| Our DFT code | r2scan | 500 | K4Lu4Br16 | 33.539 | 7 | −109880.01983 | 2.4073 7.1350 |  |  |

Its other runs
| Program | Run | Functional | Cutoff or basis | Atoms | k-mesh | Charge | Energy (eV) | Levels round the gap (eV) |
| --- | --- | --- | --- | --- | --- | --- | --- | --- |
| VASP | supercell | pbesol | 300 eV | 48 | one point |  | −193.94926 | −1.447 −1.391 2.869 2.901 |
| VASP | supercell | pbesol | 300 eV | 47 | one point | +1 | −190.65710 | −1.446 −1.424 2.432 2.580 |
| VASP | supercell | pbesol | 300 eV | 47 | one point | +1 | −190.19750 | −1.426 −1.387 2.408 2.640 |
| VASP | supercell | pbesol | 300 eV | 47 | one point | +1 | −190.15855 | −1.429 −1.387 2.322 2.682 |
| VASP | supercell | pbesol | 300 eV | 47 | one point | -1 | −185.54907 | −1.495 2.459 2.654 2.745 |
| VASP | supercell | pbesol | 300 eV | 47 | one point | -1 | −185.46460 | −1.436 2.586 2.598 2.828 |
| VASP | supercell | pbesol | 300 eV | 47 | one point |  | −188.36420 | −1.321 2.107 2.688 2.765; −1.440 −1.316 2.688 2.765 |
| VASP | supercell | pbesol | 300 eV | 47 | one point |  | −188.36551 | −1.312 2.119 2.680 2.760; −1.432 −1.307 2.680 2.761 |
| VASP | supercell | r2scan+rvv10 | 330 eV | 48 | one point |  | −860.31187 | −1.740 −1.681 3.088 3.111 |
| VASP | supercell | r2scan+rvv10 | 330 eV | 47 | one point | +1 | −845.24921 | −1.718 −1.692 2.600 2.766 |
| VASP | supercell | r2scan+rvv10 | 330 eV | 47 | one point | -1 | −839.93503 | −1.446 2.712 2.745 2.886 |
| VASP | supercell | r2scan+rvv10 | 330 eV | 47 | one point |  | −842.97582 | −1.579 1.772 2.886 2.956; −1.686 −1.573 2.886 2.958 |
| VASP | supercell | pbesol | 300 eV | 48 | one point |  | −193.94596 | −1.446 −1.393 2.872 2.887 |
| VASP | supercell | hse06 | 330 eV | 47 | one point | +1 | −213.58296 | −2.159 −2.130 2.939 3.099 |
| VASP | supercell | hse06 | 330 eV | 48 | one point |  | −217.51051 | −2.190 −2.131 3.440 3.457 |
| VASP | supercell | hse06 | 330 eV | 47 | one point |  | −211.17659 | −2.014 1.630 3.222 3.296; −2.130 −2.008 3.222 3.297 |
